# Thermal conductivity of the lattice: CsRbAgBrF2, polymorph S191

The nominal charges in CsRbAgBrF2 are Cs +1, Rb +1, Ag +1, Br -1 and F -1.

Thermal conductivity of the lattice of polymorph S191, from three-phonon and isotope scattering in the learned potential (phono3py, relaxation times, with the terms between branches)
| T (K) | Mean over directions (W/(m K)) | Share from coherence between branches |
| --- | --- | --- |
| 100 | 0.860 | 11% |
| 200 | 0.507 | 28% |
| 300 | 0.405 | 41% |
| 600 | 0.310 | 61% |
| 900 | 0.280 | 72% |

At 300 K, in W/(m K)
| Mean | Error bar | Along a | Along b | Along c | Mean with 30 nm grains |
| --- | --- | --- | --- | --- | --- |
| 0.41 | ±0.03 | 0.380 | 0.464 | 0.372 | 0.359 |

Sources of the error bar of S191, added in quadrature
| Source | Arithmetic | Change (W/(m K)) |
| --- | --- | --- |
| Mesh, carried on to an endless one | (0.405 − 0.397)/(∛(756/308) − 1) | 0.023 |
| Range of the constants | 0.413 − 0.397 | 0.016 |

Diffusivity κ/C and effusivity √(κC) of S191, from the mean conductivity and the harmonic heat capacity
| T (K) | κ (W/(m K)) | C (MJ/(m³ K)) | Diffusivity (mm²/s) | Effusivity (W √s/(m² K)) |
| --- | --- | --- | --- | --- |
| 100 | 0.860 | 1.29 | 0.666 | 1050 |
| 300 | 0.405 | 1.60 | 0.253 | 810 |
| 600 | 0.310 | 1.64 | 0.189 | 710 |

The modes of S191 at 300 K, with medians weighted by the heat carried as particles
| Median frequency (THz) | Speed (km/s) | Lifetime (ps) | Mean free path (nm) |
| --- | --- | --- | --- |
| 0.7 | 1.17 | 3.6 | 4.2 |

Anharmonicity of S191
| T (K) | Width ÷ frequency, capped at 100%, mean by heat capacity | Heat capacity in overdamped modes | Anharmonic share of the rms force |
| --- | --- | --- | --- |
| 100 | 3.0% | 0.0% | 29% |
| 300 | 9.9% | 0.0% | 42% |
| 600 | 19.9% | 0.0% | 66% |

Limits and warnings
The bar is the mean's alone, and covers the mesh and the range of the third-order constants, but those constants weren't tested against DFT for S191. It doesn't cover the harmonic supercell's size, four-phonon scattering, the shift of frequencies with temperature or defects, which may matter more.
In S191 the modes' widths at 300 K average 10% of their frequencies, counting none as over 100%, and modes wider than their frequency hold 0.0% of the heat capacity. The theory takes the widths to be small, so the value is far rougher than its bar.
With the force constants interpolated between the supercell's own wave vectors, S191 has imaginary modes down to 0.10i THz, which are left out of any sum that meets them. At q = (−1/23, 2/23, 4/23) in the conventional cell's reciprocal axes, interpolation gives 0.10i THz, and a supercell that holds that wave vector gives 0.33 THz. So that mode is an artefact of the interpolation.
In S191 42% of the rms force at 300 K isn't harmonic, so its values at that temperature and above are rough.
No separate long-range electric term is added to the phonons, so the splitting of longitudinal from transverse optical modes is missing at Γ and rough near it.
The values are for a perfect crystal, and assume that the phase survives at each temperature.

Wall time and hardware
The test of anharmonicity, the third-order constants and phono3py's three runs, in the learned potential, for S191 (12 atoms in the cell): 381 s on one H100 and 20 CPU cores, both shared with up to five other calculations.


These are the first run's values, on a mesh. Those of the later run, with no mesh, replace them.

Further known sources of error: the mesh of k-points or wave vectors.